# Phonons of BaTiO3 in DFT: Ba12Zr2Ti2Si3Ge3Pb2O36

Calculated with VASP (r²SCAN+rVV10) and phonopy.

## The displacements

| Run | Atom | Displacement (Å) | Energy above the undisplaced cell (meV) | Restoring force over displacement (eV/Å²) | Electronic steps |
| --- | --- | --- | --- | --- | --- |
| 1 | O 1 | 0.0100 −0.0173 0.0000 | 1.09 | 12.715 | 10 |
| 2 | O 1 | 0.0000 0.0115 0.0164 | 0.16 | 7.094 | 10 |
| 3 | Ti 49 | 0.0000 0.0115 0.0164 | 7.10 | 20.230 | 10 |
| 4 | Ba 65 | 0.0000 0.0115 0.0164 | 2.21 | 8.440 | 10 |
| 5 | O 1 | −0.0100 0.0173 0.0000 | 3.01 | 12.244 | 10 |
| 6 | O 1 | 0.0000 −0.0115 −0.0164 | 1.77 | 6.976 | 10 |
| 7 | Ti 49 | 0.0000 −0.0115 −0.0164 | 0.29 | 21.104 | 10 |
| 8 | Ba 65 | 0.0000 −0.0115 −0.0164 | 0.29 | 8.474 | 10 |

## The run that the report quotes

```
DAV:   4    -0.123082334213E+04    0.28610E-03   -0.18574E-01  1480   0.221E+00    0.386E-01
DAV:   5    -0.123082415673E+04   -0.81459E-03   -0.27847E-02  1488   0.894E-01    0.164E-01
DAV:   6    -0.123082452168E+04   -0.36495E-03   -0.42082E-03  1472   0.325E-01    0.109E-01
DAV:   7    -0.123082472590E+04   -0.20422E-03   -0.92543E-04  1464   0.168E-01    0.600E-02
DAV:   8    -0.123082473763E+04   -0.11737E-04   -0.20935E-04  1408   0.710E-02    0.258E-02
DAV:   9    -0.123082473796E+04   -0.32569E-06   -0.49375E-05  1128   0.397E-02    0.122E-02
DAV:  10    -0.123082473655E+04    0.14104E-05   -0.11584E-05   872   0.211E-02
   1 F= -.12308247E+04 E0= -.12308247E+04  d E =-.205295E-21
```

```
  FREE ENERGIE OF THE ION-ELECTRON SYSTEM (eV)
  ---------------------------------------------------
  free  energy   TOTEN  =     -1230.82473655 eV

  energy  without entropy=    -1230.82473655  energy(sigma->0) =    -1230.82473655
 POSITION                                       TOTAL-FORCE (eV/Angst)
 -----------------------------------------------------------------------------------
      5.65912     11.40906      2.42164         0.000000     -0.085892      0.048568
      2.82956      3.24083      4.74270         0.006177     -0.035324      0.080616
      5.65912      4.87447      7.06376         0.000000     -0.054139      0.090092
      8.48867     -0.02647      0.10058         0.008561     -0.067698      0.103886
      8.48867      3.24083      4.74270        -0.006177     -0.035324      0.080616
      5.65912     14.67635      7.06376         0.000000     -0.051972      0.094777
      2.82956     -0.02647      0.10058        -0.008561     -0.067698      0.103886
      5.65912      1.60718      2.42164         0.000000     -0.059919      0.087378
      5.65912      8.14176      4.74270         0.000000     -0.068266      0.054936
      8.48867      9.77541      7.06376         0.004875     -0.070140      0.102399
      5.65912     -4.92740      0.10058         0.000000     -0.053797      0.089789
      2.82956      6.50812      2.42164         0.007574     -0.037994      0.082437
      2.82956      9.77541      7.06376        -0.004875     -0.070140      0.102399
      5.65912      4.87447      0.10058         0.000000     -0.053367      0.095573
      8.48867      6.50812      2.42164        -0.007574     -0.037994      0.082437
      5.65912     -1.66011      4.74270         0.000000     -0.058882      0.087821
      7.05098      8.99829      2.42164         0.003505     -0.032025      0.007549
      4.22142      0.83006      4.74270        -0.030315      0.019050      0.079270
      7.05098      2.46370      7.06376        -0.061068      0.036672      0.101617
      4.22142      7.36464      0.10058        -0.050993      0.039816      0.106815
      4.22142     10.63193      4.74270        -0.102554      0.038664      0.104137
      7.05098     12.26558      7.06376        -0.055788      0.039170      0.105652
      4.22142     -2.43724      0.10058        -0.063374      0.037502      0.099497
      7.05098     -0.80359      2.42164        -0.034212      0.022499      0.081804
      7.05098      5.73099      4.74270        -0.050153      0.031031      0.086685
      9.88053      7.36464      7.06376        -0.047662      0.025696      0.092687
      1.39186      2.46370      0.10058        -0.048524      0.025086      0.088567
      4.22142      4.09735      2.42164        -0.048306      0.032375      0.088332
      4.22142      7.36464      7.06376        -0.050596      0.025397      0.091053
      7.05098      2.46370      0.10058        -0.049541      0.026881      0.093085
      9.88053      4.09735      2.42164        -0.053883      0.034505      0.087486
      1.39186      5.73099      4.74270        -0.048737      0.032224      0.089717
      4.26726      8.99829      2.42164        -0.003505     -0.032025      0.007549
      7.09681     10.63193      4.74270         0.102554      0.038664      0.104137
      4.26726      2.46370      7.06376         0.061068      0.036672      0.101617
      7.09681     -2.43724      0.10058         0.063374      0.037502      0.099497
      7.09681      0.83006      4.74270         0.030315      0.019050      0.079270
      4.26726     12.26558      7.06376         0.055788      0.039170      0.105652
      7.09681      7.36464      0.10058         0.050993      0.039816      0.106815
      4.26726     -0.80359      2.42164         0.034212      0.022499      0.081804
      4.26726      5.73099      4.74270         0.050153      0.031031      0.086685
      7.09681      7.36464      7.06376         0.050596      0.025397      0.091053
      9.92637      2.46370      0.10058         0.048524      0.025086      0.088567
      1.43770      4.09735      2.42164         0.053883      0.034505      0.087486
      1.43770      7.36464      7.06376         0.047662      0.025696      0.092687
      4.26726      2.46370      0.10058         0.049541      0.026881      0.093085
      7.09681      4.09735      2.42164         0.048306      0.032375      0.088332
      9.92637      5.73099      4.74270         0.048737      0.032224      0.089717
      5.65912      9.79036      3.36986         0.000000      0.243783      0.131705
      2.82956      1.63365      5.70728        -0.062115     -0.033319     -0.248349
      5.65912      3.26729      8.02834         0.000000     -0.014888     -0.226391
      8.48867     -1.63365      1.06516        -0.055025     -0.029019     -0.251620
      8.48867      1.63365      5.70728         0.062115     -0.033319     -0.248349
      5.65912     13.06917      8.02834         0.000000     -0.018336     -0.236496
      2.82956     -1.63365      1.06516         0.055025     -0.029019     -0.251620
      5.65912      0.00000      3.38622         0.000000      0.019711     -0.187098
      5.65912      6.53458      5.70728         0.000000      0.001182     -0.207845
      8.48867      8.16823      8.02834        -0.002369      0.018576     -0.222126
      5.65912     -6.53458      1.06516         0.000000     -0.008178     -0.200904
      2.82956      4.90094      3.38622        -0.005278     -0.021307     -0.198739
      2.82956      8.16823      8.02834         0.002369      0.018576     -0.222126
      5.65912      3.26729      1.06516         0.000000     -0.001603     -0.213988
      8.48867      4.90094      3.38622         0.005278     -0.021307     -0.198739
      5.65912     -3.26729      5.70728         0.000000     -0.001638     -0.214027
      5.65912      9.80188      6.95805         0.000000      0.010353     -0.097871
      2.82956      1.63365      9.27911         0.000756     -0.004526     -0.063526
      5.65912     -3.26729      2.31593         0.000000     -0.004140     -0.055948
      8.48867     -1.63365      4.63699        -0.003222      0.009504     -0.038415
      8.48867      1.63365      9.27911        -0.000756     -0.004526     -0.063526
      5.65912      6.53458      2.31593         0.000000     -0.058378     -0.063921
      2.82956     -1.63365      4.63699         0.003222      0.009504     -0.038415
      5.65912     -0.00000      6.95805         0.000000      0.003703     -0.062388
      5.65912      6.53458      9.27911         0.000000      0.002984     -0.061418
      8.48867      1.63365      2.31593         0.001072      0.015282     -0.042188
      5.65912     -6.53458      4.63699         0.000000     -0.046213     -0.065457
      2.82956      4.90094      6.95805         0.000233     -0.004544     -0.065373
      2.82956      1.63365      2.31593        -0.001072      0.015282     -0.042188
      5.65912      3.26729      4.63699         0.000000     -0.005777     -0.055501
      8.48867      4.90094      6.95805        -0.000233     -0.004544     -0.065373
      5.65912     -3.26729      9.27911         0.000000      0.015602     -0.117301
 -----------------------------------------------------------------------------------
    total drift:                                0.000000      0.025658     -0.015776
```

## Frequencies at the wave vectors that the supercell holds, in THz

(−0.250, −0.250, −0.250): 2.88 2.88 3.48 5.73 5.73 7.26 8.38 8.68 8.68 11.54 11.54 14.61 15.09 15.09 22.46

(−0.250, −0.250, 0.250): 2.95 3.07 3.39 5.60 6.20 7.51 7.53 8.82 9.71 11.29 11.65 13.67 15.11 16.39 22.48

(0.500, 0.500, 0.000): 2.95 3.19 3.23 6.00 6.23 7.42 8.26 10.00 10.48 10.97 12.30 13.22 14.25 16.94 22.65

(0.000, 0.000, 0.500): 3.20 3.23 4.44 5.36 5.58 6.84 7.75 9.24 9.42 10.11 10.38 13.41 14.14 15.65 21.56

(0.500, 0.500, 0.500): 3.95 3.95 3.99 5.18 5.18 5.21 8.05 8.05 11.32 12.84 12.84 13.08 16.53 16.53 23.48

Further known sources of error: the mesh of k-points or wave vectors.
